# Searches of neighbouring compositions: ZnSb12O19

DFT here is VASP in r²SCAN+rVV10. “The potential” is a learned interatomic potential.

ZnSb2O5, as DFT relaxed it:
P-1; a 4.882, b 5.122, c 8.533, α 92.1, β 105.9, γ 91.6
Zn 2i 0.410 0.751 0.800
Sb 2i 0.953 0.241 0.890
Sb 2i 0.740 0.780 0.456
O 2i 0.173 0.848 0.581
O 2i 0.643 0.066 0.726
O 2i 0.196 0.929 0.937
O 2i 0.156 0.385 0.740
O 2i 0.752 0.566 0.920
Zn has 5 O at 1.98–2.18 Å; Sb has 4 or 6 O at 1.93–2.26 Å.

The relaxation of ZnSb2O5 on the coarser k-mesh, printed by the script:
step   energy/eV  volume/Å³  force/(eV/Å)  pressure/GPa  cycles
   1  -201.09485    202.592        0.5173         2.976      13
   2  -201.07509    206.653        0.8206         1.908      12
   3  -201.13418    206.074        0.1385         -0.62      12
   4  -201.13837    204.923         0.025         0.099      14
   5   -201.1386    204.912        0.0102         0.056      15

VASP's OSZICAR for ZnSb2O5, on the final 5×5×3 k-mesh:
       N       E                     dE             d eps       ncg     rms          rms(c)
DAV:   1    -0.201127837990E+03   -0.20113E+03   -0.43613E+00 13944   0.404E+01    0.229E+00
DAV:   2    -0.201101586571E+03    0.26251E-01   -0.57968E-01 11760   0.268E+01    0.108E+00
DAV:   3    -0.201134161036E+03   -0.32574E-01   -0.33228E-01 14272   0.602E+00    0.821E-01
DAV:   4    -0.201138620015E+03   -0.44590E-02   -0.38027E-02 14280   0.301E+00    0.443E-01
DAV:   5    -0.201138924367E+03   -0.30435E-03   -0.74963E-03 14080   0.160E+00    0.140E-01
DAV:   6    -0.201138937237E+03   -0.12871E-04   -0.15162E-03 13792   0.888E-01    0.682E-02
DAV:   7    -0.201138978452E+03   -0.41214E-04   -0.53375E-04 14264   0.314E-01    0.327E-02
DAV:   8    -0.201138986104E+03   -0.76521E-05   -0.96997E-05 13096   0.168E-01    0.138E-02
DAV:   9    -0.201139003647E+03   -0.17543E-04   -0.12992E-05  7224   0.135E-01    0.141E-02
DAV:  10    -0.201138997982E+03    0.56647E-05   -0.52142E-06  6216   0.608E-02    0.958E-03
DAV:  11    -0.201139003690E+03   -0.57073E-05   -0.28339E-06  6080   0.623E-02    0.528E-03
DAV:  12    -0.201139003436E+03    0.25342E-06   -0.21655E-06  6080   0.362E-02
   1 F= -.20113900E+03 E0= -.20113900E+03  d E =-.537942E-34

Zn3Sb2O6, as DFT relaxed it:
P-1; a 7.117, b 7.128, c 7.993, α 64.4, β 79.1, γ 62.4
Zn 2i 0.763 0.611 0.227
Zn 2i 0.002 0.178 0.618
Zn 2i 0.752 0.852 0.796
Sb 2i 0.796 0.303 0.971
Sb 2i 0.464 0.746 0.548
O 2i 0.987 0.353 0.760
O 2i 0.487 0.148 0.720
O 2i 0.745 0.363 0.464
O 2i 0.021 0.090 0.165
O 2i 0.749 0.924 0.524
O 2i 0.750 0.583 0.000
Zn has 4 O at 1.91–2.01 Å; Sb has 3 O at 1.96–2.00 Å.

The relaxation of Zn3Sb2O6 on the coarser k-mesh, printed by the script:
step   energy/eV  volume/Å³  force/(eV/Å)  pressure/GPa  cycles
   1  -254.92231    327.364        0.6535         1.163      13
   2  -254.91423     320.85        0.6798         1.767      19
   3  -254.96599     324.04        0.0715         0.389      15
   4  -254.96385    325.541        0.0585        -0.289      17
   5   -254.9673    323.887        0.0176         0.143      18

VASP's OSZICAR for Zn3Sb2O6, on the final 4×4×3 k-mesh:
       N       E                     dE             d eps       ncg     rms          rms(c)
DAV:   1    -0.254927977133E+03   -0.25493E+03   -0.47783E+00 11256   0.405E+01    0.234E+00
DAV:   2    -0.254864015334E+03    0.63962E-01   -0.13003E+00  9952   0.338E+01    0.940E-01
DAV:   3    -0.254934446713E+03   -0.70431E-01   -0.77237E-01 11712   0.140E+01    0.850E-01
DAV:   4    -0.254952960633E+03   -0.18514E-01   -0.22729E-01 11856   0.833E+00    0.544E-01
DAV:   5    -0.254965627944E+03   -0.12667E-01   -0.13057E-01 11712   0.431E+00    0.290E-01
DAV:   6    -0.254966803201E+03   -0.11753E-02   -0.22129E-02 11264   0.271E+00    0.122E-01
DAV:   7    -0.254967413216E+03   -0.61002E-03   -0.10094E-02 13504   0.941E-01    0.675E-02
DAV:   8    -0.254967366454E+03    0.46763E-04   -0.11653E-03 12832   0.541E-01    0.384E-02
DAV:   9    -0.254967228247E+03    0.13821E-03   -0.26841E-04 12680   0.214E-01    0.290E-02
DAV:  10    -0.254967372377E+03   -0.14413E-03   -0.44529E-05  8136   0.183E-01    0.135E-02
DAV:  11    -0.254967365986E+03    0.63910E-05   -0.13016E-05  5928   0.772E-02
   1 F= -.25496737E+03 E0= -.25496737E+03  d E =-.223146E-13

Zn2Sb2O5, as DFT relaxed it:
Aea2; a 8.181, b 12.353, c 5.259, α 90.0, β 90.0, γ 90.0
Zn 8b 0.351 0.408 0.970
Sb 8b 0.069 0.139 0.430
O 8b 0.947 0.216 0.157
O 8b 0.629 0.086 0.108
O 4a 0.000 0.000 0.173
Zn has 4 O at 1.91–1.99 Å; Sb has 4 O at 1.99–2.26 Å.

The relaxation of Zn2Sb2O5 on the coarser k-mesh, printed by the script:
step   energy/eV  volume/Å³  force/(eV/Å)  pressure/GPa  cycles
   1  -220.03209    264.736        0.5892         0.931      24
   2  -220.01494    259.471        0.5865         2.312      19
   3  -220.06456    263.885        0.0375         0.203      17
   4  -220.06421    265.128        0.0375        -0.242      17
   5  -220.06412    265.732        0.0182         -0.16      13

VASP's OSZICAR for Zn2Sb2O5, on the final 5×4×3 k-mesh:
       N       E                     dE             d eps       ncg     rms          rms(c)
DAV:   1    -0.220015355830E+03   -0.22002E+03   -0.44044E+00  8192   0.439E+01    0.227E+00
DAV:   2    -0.219961588079E+03    0.53768E-01   -0.12249E+00  7216   0.342E+01    0.973E-01
DAV:   3    -0.220053736013E+03   -0.92148E-01   -0.94759E-01  9280   0.976E+00    0.106E+00
DAV:   4    -0.220061880113E+03   -0.81441E-02   -0.10419E-01  8896   0.592E+00    0.599E-01
DAV:   5    -0.220064016542E+03   -0.21364E-02   -0.21654E-02  9496   0.186E+00    0.225E-01
DAV:   6    -0.220063941279E+03    0.75264E-04   -0.36654E-03  9496   0.883E-01    0.565E-02
DAV:   7    -0.220064041044E+03   -0.99765E-04   -0.82503E-04  9408   0.470E-01    0.274E-02
DAV:   8    -0.220064135446E+03   -0.94402E-04   -0.15084E-04  8056   0.292E-01    0.183E-02
DAV:   9    -0.220064122914E+03    0.12532E-04   -0.45803E-05  6240   0.101E-01    0.185E-02
DAV:  10    -0.220064148370E+03   -0.25456E-04   -0.11704E-05  4688   0.668E-02    0.906E-03
DAV:  11    -0.220064147510E+03    0.85924E-06   -0.34803E-06  4128   0.443E-02
   1 F= -.22006415E+03 E0= -.22006415E+03  d E =-.195617E-15

Zn4Sb6O13, as DFT relaxed it:
Amm2; a 7.211, b 19.771, c 4.834, α 90.0, β 90.0, γ 90.0
Zn 8f 0.254 0.294 0.112
Sb 4e 0.500 0.133 0.107
Sb 4d 0.000 0.373 0.567
Sb 4c 0.246 0.000 0.610
O 4d 0.000 0.308 0.257
O 4e 0.500 0.169 0.728
O 8f 0.288 0.304 0.706
O 8f 0.207 0.425 0.370
O 2a 0.000 0.000 0.436
Zn has 4 O at 1.98–2.01 Å; Sb has 3 O at 1.96–2.05 Å.

The relaxation of Zn4Sb6O13 on the coarser k-mesh, printed by the script:
step   energy/eV  volume/Å³  force/(eV/Å)  pressure/GPa  cycles
   1  -294.80122    346.328        0.6197         1.501      14
   2  -294.79931    339.424        0.6158         2.134      13
   3  -294.84651    345.603        0.0567         -0.19      16
   4   -294.8483    343.076        0.0892        -0.001      16
   5  -294.85309    344.593        0.0141        -0.001      14

VASP's OSZICAR for Zn4Sb6O13, on the final 5×3×3 k-mesh:
       N       E                     dE             d eps       ncg     rms          rms(c)
DAV:   1    -0.294777665043E+03   -0.29478E+03   -0.55124E+00 11128   0.414E+01    0.258E+00
DAV:   2    -0.294759788489E+03    0.17877E-01   -0.16591E+00 10192   0.320E+01    0.122E+00
DAV:   3    -0.294865101485E+03   -0.10531E+00   -0.10750E+00 12288   0.895E+00    0.116E+00
DAV:   4    -0.294876432503E+03   -0.11331E-01   -0.14430E-01 11680   0.698E+00    0.239E-01
DAV:   5    -0.294879711725E+03   -0.32792E-02   -0.36650E-02 12512   0.254E+00    0.385E-01
DAV:   6    -0.294880399634E+03   -0.68791E-03   -0.76777E-03 12504   0.918E-01    0.376E-01
DAV:   7    -0.294880709762E+03   -0.31013E-03   -0.21384E-03 12512   0.474E-01    0.528E-01
DAV:   8    -0.294880590586E+03    0.11918E-03   -0.17438E-03 12440   0.583E-01    0.204E-01
DAV:   9    -0.294880428005E+03    0.16258E-03   -0.62421E-04 10584   0.515E-01    0.125E-01
DAV:  10    -0.294880314018E+03    0.11399E-03   -0.17611E-04  8616   0.204E-01    0.111E-01
DAV:  11    -0.294880244930E+03    0.69088E-04   -0.58862E-05  7064   0.130E-01    0.939E-02
DAV:  12    -0.294880190378E+03    0.54552E-04   -0.49008E-05  7440   0.881E-02    0.686E-02
DAV:  13    -0.294880189531E+03    0.84630E-06   -0.54605E-05  7848   0.694E-02
   1 F= -.29488019E+03 E0= -.29488019E+03  d E =-.224291E-27

ZnSb2O6, as DFT relaxed it:
P42/mnm; a 4.672, b 4.672, c 9.299, α 90.0, β 90.0, γ 90.0
Zn 2a 0.000 0.000 0.000
Sb 4e 0.500 0.500 0.832
O 8j 0.699 0.699 0.673
O 4f 0.310 0.310 0.000
Zn has 6 O at 2.05–2.08 Å; Sb has 6 O at 1.98–2.00 Å.

The relaxation of ZnSb2O6 on the coarser k-mesh, printed by the script:
step   energy/eV  volume/Å³  force/(eV/Å)  pressure/GPa  cycles
   1  -217.31919    204.411        0.0776        -1.379      12
   2  -217.32692    203.023        0.0049          0.11      12

VASP's OSZICAR for ZnSb2O6, on the final 5×5×3 k-mesh:
       N       E                     dE             d eps       ncg     rms          rms(c)
DAV:   1    -0.217336680306E+03   -0.21734E+03   -0.39979E+00  4920   0.290E+01    0.212E+00
DAV:   2    -0.217326030037E+03    0.10650E-01   -0.41990E-01  4896   0.180E+01    0.793E-01
DAV:   3    -0.217327764071E+03   -0.17340E-02   -0.79156E-02  4992   0.493E+00    0.477E-01
DAV:   4    -0.217329041927E+03   -0.12779E-02   -0.14197E-02  4992   0.166E+00    0.350E-01
DAV:   5    -0.217329341739E+03   -0.29981E-03   -0.28292E-03  4992   0.859E-01    0.267E-01
DAV:   6    -0.217329251368E+03    0.90371E-04   -0.11093E-03  4992   0.847E-01    0.178E-02
DAV:   7    -0.217329269149E+03   -0.17781E-04   -0.21626E-04  4944   0.310E-01    0.153E-02
DAV:   8    -0.217329269012E+03    0.13654E-06   -0.31825E-05  3336   0.832E-02
   1 F= -.21732927E+03 E0= -.21732927E+03  d E =-.520211E-28

SbO2, as DFT relaxed it:
C2/c; a 12.095, b 4.851, c 5.379, α 90.0, β 104.8, γ 90.0
Sb 4e 0.000 0.717 0.250
Sb 4d 0.250 0.250 0.500
O 8f 0.406 0.088 0.534
O 8f 0.308 0.558 0.330
Sb has 4 or 6 O at 1.97–2.21 Å.

The relaxation of SbO2 on the coarser k-mesh, printed by the script:
step   energy/eV  volume/Å³  force/(eV/Å)  pressure/GPa  cycles
   1  -166.11003    154.881         0.051        -1.484      11
   2    -166.117    151.796        0.0695         0.104      10
   3  -166.12008    151.996        0.0411         0.566      13
   4  -166.12313    152.565        0.0102         0.021      11

VASP's OSZICAR for SbO2, on the final 5×5×4 k-mesh:
       N       E                     dE             d eps       ncg     rms          rms(c)
DAV:   1    -0.166784874614E+03   -0.16678E+03   -0.55407E+00 14364   0.530E+01    0.559E+00
DAV:   2    -0.166108460724E+03    0.67641E+00   -0.16010E+00 13772   0.416E+01    0.103E+00
DAV:   3    -0.166123611612E+03   -0.15151E-01   -0.39398E-01 14476   0.667E+00    0.105E+00
DAV:   4    -0.166123408431E+03    0.20318E-03   -0.19935E-02 14460   0.222E+00    0.103E+00
DAV:   5    -0.166124745629E+03   -0.13372E-02   -0.36490E-03 14476   0.119E+00    0.259E-01
DAV:   6    -0.166123670432E+03    0.10752E-02   -0.34401E-03 13700   0.178E+00    0.130E-01
DAV:   7    -0.166123694582E+03   -0.24150E-04   -0.53338E-04 14332   0.281E-01    0.898E-02
DAV:   8    -0.166123701610E+03   -0.70277E-05   -0.16255E-05  8036   0.975E-02    0.650E-02
DAV:   9    -0.166123686391E+03    0.15218E-04   -0.27451E-05  8484   0.116E-01    0.327E-02
DAV:  10    -0.166123687373E+03   -0.98179E-06   -0.34972E-06  6156   0.563E-02
   1 F= -.16612369E+03 E0= -.16612369E+03  d E =-.152019E-30

Sb, as DFT relaxed it:
R-3m; a 4.335, b 4.335, c 11.390, α 90.0, β 90.0, γ 120.0
Sb 6c 0.000 0.000 0.733
Sb has 6 neighbours at 2.92–3.39 Å.

The relaxation of Sb on the coarser k-mesh, printed by the script:
step  energy/eV  volume/Å³  force/(eV/Å)  pressure/GPa  cycles
   1  -50.66939     62.534        0.0148        -0.148      10
   2  -50.66781      61.29        0.0093         0.607       9
   3  -50.66974     62.091        0.0198         0.028      12
   4  -50.65964     62.091         0.086        -0.042      10
   5  -50.65835     60.854        0.0974         0.698       9
   6  -50.66031     61.625        0.0182         0.096      10
   7  -50.66063     61.627        0.0001         0.216       9
   8  -50.66037     61.971        0.0112        -0.228      13
   9  -50.66061     61.793        0.0006        -0.081      10

VASP's OSZICAR for Sb, on the final 9×11×9 k-mesh:
       N       E                     dE             d eps       ncg     rms          rms(c)
DAV:   1    -0.506499472018E+02   -0.50650E+02   -0.65481E-01 42592   0.145E+01    0.455E-01
DAV:   2    -0.506576965767E+02   -0.77494E-02   -0.40275E-02 48028   0.234E+00    0.373E-01
DAV:   3    -0.506608784065E+02   -0.31818E-02   -0.51108E-03 41968   0.764E-01    0.611E-02
DAV:   4    -0.506609695482E+02   -0.91142E-04   -0.60914E-04 47404   0.322E-01    0.391E-02
DAV:   5    -0.506609647141E+02    0.48341E-05   -0.87522E-05 46528   0.212E-01    0.782E-03
DAV:   6    -0.506609698144E+02   -0.51003E-05   -0.42293E-06 26932   0.511E-02    0.580E-03
DAV:   7    -0.506609672386E+02    0.25759E-05   -0.16334E-06 25792   0.244E-02    0.179E-03
DAV:   8    -0.506609681862E+02   -0.94761E-06   -0.28964E-07 19812   0.286E-02    0.774E-04
DAV:   9    -0.506609680963E+02    0.89950E-07   -0.18806E-07 18836   0.111E-02
   1 F= -.50660968E+02 E0= -.50660613E+02  d E =-.710955E-03

The lowest states of the two searches for Sb2O3, in the potential:
group  atoms  Å³/atom  meV/atom
Fd-3m     20    16.88       0.0
Fd-3m     20    16.88       0.0
Pccn      20    16.25       6.2
Pccn      20    16.26       6.2
C2/c      10    16.00      22.4
C2/c      10    15.99      22.4
Pc        20    16.13      25.2
P21/m     10    16.43      25.9
P21/m     10    16.43      25.9
Cc        10    16.28      27.3
Cc        10    16.29      27.3
P1        10    17.04      27.8

The lowest of them:
Fd-3m (origin choice 1); a 11.053, b 11.053, c 11.053, α 90.0, β 90.0, γ 90.0
Sb 32e 0.134 0.866 0.134
O 48f 0.812 0.000 0.500
Sb has 3 O at 1.98 Å.

The lowest states of the two searches for Zn2Sb6O11, in the potential:
group  atoms  Å³/atom  meV/atom
P1        38    15.95       0.0
P1        19    15.25       0.7
P1        38    15.89       4.8
P1        19    17.95       9.9
P21       38    16.16      10.9
P1        38    15.98      11.0
P1        38    15.54      12.1
P21       38    16.26      13.3
P1        38    16.44      15.3
Cm        19    15.47      16.6
P1        19    16.38      17.0
P1        19    15.59      18.1

The lowest of them:
P1; a 7.046, b 8.494, c 10.534, α 74.0, β 89.9, γ 90.0
Zn 0.946 0.405 0.536
Zn 0.555 0.905 0.538
Zn 0.441 0.588 0.457
Zn 0.059 0.090 0.456
Sb 0.634 0.687 0.025
Sb 0.164 0.866 0.984
Sb 0.866 0.181 0.034
Sb 0.335 0.366 0.983
Sb 0.380 0.987 0.236
Sb 0.651 0.505 0.753
Sb 0.145 0.642 0.680
Sb 0.872 0.831 0.335
Sb 0.846 0.010 0.757
Sb 0.122 0.489 0.235
Sb 0.630 0.338 0.330
Sb 0.353 0.143 0.679
O 0.880 0.557 0.650
O 0.514 0.820 0.371
O 0.987 0.323 0.370
O 0.618 0.056 0.653
O 0.374 0.451 0.319
O 0.008 0.174 0.641
O 0.323 0.944 0.830
O 0.726 0.506 0.172
O 0.490 0.675 0.642
O 0.126 0.951 0.318
O 0.779 0.982 0.168
O 0.173 0.443 0.831
O 0.754 0.131 0.878
O 0.147 0.337 0.125
O 0.750 0.612 0.881
O 0.355 0.836 0.124
O 0.671 0.445 0.469
O 0.312 0.044 0.534
O 0.189 0.542 0.536
O 0.826 0.950 0.465
O 0.117 0.093 0.003
O 0.383 0.592 0.001
Zn has 5 O at 1.95–2.30 Å; Sb has 3 O at 1.93–2.06 Å.

The lowest states of the two searches for Zn3Sb4O9, in the potential:
group  atoms  Å³/atom  meV/atom
P1        16    16.28       0.0
P1        16    15.77      10.4
P1        32    15.67      19.0
P1        16    14.89      19.0
P1        16    15.82      19.6
P1        16    16.05      19.7
P1        32    16.26      21.1
P1        16    16.25      21.5
P1        16    16.44      22.4
P1        16    16.66      22.8
P1        16    15.97      25.4
P1        16    16.26      32.1

The lowest of them:
P1; a 5.391, b 6.147, c 8.084, α 93.6, β 91.5, γ 102.8
Zn 0.081 0.384 0.860
Zn 0.484 0.814 0.743
Zn 0.944 0.865 0.930
Sb 0.301 0.668 0.217
Sb 0.994 0.924 0.497
Sb 0.566 0.331 0.599
Sb 0.532 0.170 0.073
O 0.041 0.648 0.387
O 0.836 0.772 0.687
O 0.331 0.494 0.701
O 0.197 0.144 0.965
O 0.589 0.880 0.981
O 0.066 0.627 0.026
O 0.729 0.258 0.796
O 0.359 0.993 0.256
O 0.331 0.017 0.616
Zn has 4 O at 1.93–2.05 Å; Sb has 3 O at 1.92–2.08 Å.

The lowest states of the two searches for Zn4Sb6O13, in the potential:
group  atoms  Å³/atom  meV/atom
Amm2      23    15.06       0.0
Amm2      23    14.74       1.8
Amm2      23    14.74       1.8
C2        23    15.60       6.1
Cm        23    15.07       8.4
Pm        46    15.12      10.3
Pm        23    15.46      11.4
Pm        23    15.47      11.4
P1        46    15.65      16.6
P1        23    15.85      17.7
P1        46    14.98      20.0
P1        46    15.08      20.2

The lowest of them:
C2; a 19.930, b 4.830, c 7.195, α 90.0, β 90.1, γ 90.0
Zn 4c 0.294 0.111 0.255
Zn 4c 0.294 0.111 0.746
Sb 4c 0.135 0.109 0.499
Sb 4c 0.375 0.560 0.001
Sb 4c 0.000 0.614 0.245
O 4c 0.311 0.253 0.000
O 4c 0.168 0.729 0.499
O 4c 0.304 0.705 0.289
O 4c 0.304 0.705 0.712
O 4c 0.427 0.372 0.207
O 4c 0.426 0.373 0.794
O 2a 0.000 0.441 0.000
Zn has 4 O at 1.98–2.01 Å; Sb has 3 O at 1.94–2.02 Å.

The lowest states of the two searches for Zn2Sb2O5, in the potential:
group  atoms  Å³/atom  meV/atom
Aea2      18    14.71       0.0
Aea2      18    14.71       0.0
P1        18    15.57      12.2
P-1       54    14.62      13.9
P1        18    14.43      17.0
C2        18    14.48      17.1
C2        18    14.49      17.1
P-1       36    14.57      18.1
P1        54    14.35      18.3
P1        18    14.45      21.9
P1        18    14.70      22.7
P21       36    15.06      22.8

The lowest of them:
Aea2; a 8.201, b 12.316, c 5.242, α 90.0, β 90.0, γ 90.0
Zn 8b 0.350 0.592 0.030
Sb 8b 0.067 0.862 0.571
O 8b 0.947 0.783 0.841
O 8b 0.629 0.914 0.893
O 4a 0.000 0.500 0.326
Zn has 4 O at 1.91–1.99 Å; Sb has 4 O at 1.97–2.23 Å.

The lowest states of the two searches for Zn3Sb2O6, in the potential:
group  atoms  Å³/atom  meV/atom
P-1       22    14.88       0.0
P-1       22    14.93       4.5
P1        22    14.62      13.1
Pc        22    13.86      17.8
Aem2      22    14.31      18.6
Pc        22    14.21      23.8
P1        22    14.43      29.7
P1        22    15.71      33.0
P1        22    14.85      35.7
Cc        22    15.51      36.6
P1        22    15.22      37.8
P-1       22    14.42      39.9

The lowest of them:
P-1; a 7.161, b 7.166, c 8.001, α 64.5, β 79.2, γ 62.1
Zn 2i 0.761 0.611 0.229
Zn 2i 0.003 0.176 0.621
Zn 2i 0.753 0.853 0.795
Sb 2i 0.800 0.307 0.970
Sb 2i 0.457 0.749 0.547
O 2i 0.990 0.349 0.763
O 2i 0.492 0.151 0.718
O 2i 0.749 0.359 0.462
O 2i 0.018 0.093 0.165
O 2i 0.750 0.925 0.523
O 2i 0.751 0.585 0.999
Zn has 4 O at 1.91–2.01 Å; Sb has 3 O at 1.95–1.98 Å.

The lowest states of the two searches for ZnSb2O5, in the potential:
group  atoms  Å³/atom  meV/atom
P-1       16    12.66       0.0
P-1       16    12.66       0.0
Pc        16    12.48       8.8
Pc        16    12.48       8.8
Pc        16    13.18      18.5
Pc        16    13.18      18.5
P1        16    13.46      19.2
Pc        16    12.80      20.6
Pc        16    12.80      20.6
P1        32    12.54      23.9
P-1       16    12.76      24.3
P-1       16    12.76      24.3

The lowest of them:
P-1; a 4.867, b 5.089, c 8.517, α 92.3, β 105.8, γ 91.7
Zn 2i 0.410 0.752 0.801
Sb 2i 0.953 0.240 0.890
Sb 2i 0.741 0.781 0.455
O 2i 0.172 0.846 0.580
O 2i 0.643 0.065 0.727
O 2i 0.195 0.931 0.937
O 2i 0.155 0.383 0.741
O 2i 0.755 0.565 0.921
Zn has 5 O at 1.98–2.18 Å; Sb has 4 or 6 O at 1.92–2.26 Å.

The lowest states of the two searches for ZnSb4O8, in the potential:
group  atoms  Å³/atom  meV/atom
Cc        26    14.12       0.0
Cc        26    14.13       0.0
P-1       26    14.40       2.7
P1        26    14.27       8.7
P-1       26    15.07      10.3
P-1       26    14.19      11.9
P-1       26    14.19      16.5
P1        13    14.16      17.8
P1        13    14.16      17.8
Cc        26    14.30      18.3
P1        26    14.41      20.2
C2        26    14.36      20.6

The lowest of them:
Cc; a 12.501, b 5.141, c 11.599, α 90.0, β 99.8, γ 90.0
Zn 4a 0.808 0.308 0.651
Sb 4a 0.775 0.813 0.857
Sb 4a 0.544 0.211 0.743
Sb 4a 0.659 0.818 0.551
Sb 4a 0.917 0.318 0.959
O 4a 0.800 0.992 0.517
O 4a 0.769 0.502 0.958
O 4a 0.652 0.155 0.630
O 4a 0.925 0.658 0.871
O 4a 0.625 0.937 0.850
O 4a 0.949 0.474 0.638
O 4a 0.740 0.658 0.701
O 4a 0.837 0.132 0.806
Zn has 5 O at 1.99–2.24 Å; Sb has 3 to 6 O at 1.95–2.33 Å.

The lowest states of the two searches for ZnSb6O11, in the potential:
group  atoms  Å³/atom  meV/atom
P1        18    15.69       0.0
P1        18    16.03       2.1
P1        18    16.72       4.5
P1        18    16.52       9.6
P1        36    15.52      10.2
P1        36    15.63      11.7
P1        36    15.37      12.1
P1        36    15.58      12.6
P1        18    16.69      12.7
P1        18    15.57      12.9
P1        36    15.29      13.2
P1        18    15.19      14.2

The lowest of them:
P1; a 6.140, b 6.965, c 7.218, α 90.5, β 113.6, γ 93.1
Zn 0.360 0.991 0.217
Sb 0.050 0.441 0.872
Sb 0.451 0.485 0.375
Sb 0.828 0.268 0.214
Sb 0.432 0.203 0.698
Sb 0.781 0.826 0.034
Sb 0.840 0.826 0.597
O 0.502 0.200 0.449
O 0.747 0.324 0.905
O 0.349 0.470 0.598
O 0.793 0.536 0.571
O 0.664 0.924 0.754
O 0.535 0.430 0.149
O 0.494 0.766 0.372
O 0.119 0.466 0.176
O 0.584 0.037 0.087
O 0.031 0.031 0.142
O 0.040 0.724 0.889
Zn has 4 O at 1.90–2.09 Å; Sb has 3 to 6 O at 1.94–2.41 Å (uncounted ones from 2.36).
